# Excerpts of the DFT runs: CsAl3HgH12

Calculated with VASP (r²SCAN+rVV10).

The nominal charges in CsAl3HgH12 are Cs +1, Al +3, Hg +2 and H -1.

VASP, the last line of OSZICAR for every state that had DFT:
polymorph F1, state F1-1, 34 atoms: 1 F= -.27586361E+03 E0= -.27586361E+03  d E =-.974715E-93
    E0 / atoms = -275.86361 / 34 = -8.11364 eV
polymorph F2, state F2-1, 34 atoms: 1 F= -.27579151E+03 E0= -.27579151E+03  d E =-.171400E-53
    E0 / atoms = -275.79151 / 34 = -8.11152 eV
polymorph F1, state F1-2, 34 atoms: 1 F= -.27577876E+03 E0= -.27577876E+03  d E =-.445850E-12
    E0 / atoms = -275.77876 / 34 = -8.11114 eV
polymorph F1, state F1-4, 34 atoms: 1 F= -.27571663E+03 E0= -.27571663E+03  d E =-.386137E-28
    E0 / atoms = -275.71663 / 34 = -8.10931 eV
polymorph F2, state F2-4, 34 atoms: 1 F= -.27564766E+03 E0= -.27564766E+03  d E =-.844355E-20
    E0 / atoms = -275.64766 / 34 = -8.10728 eV
polymorph S35, state S35, 34 atoms: 1 F= -.27563737E+03 E0= -.27563737E+03  d E =-.193884E-76
    E0 / atoms = -275.63737 / 34 = -8.10698 eV
polymorph F3, state F3-3, 34 atoms: 1 F= -.27563525E+03 E0= -.27563525E+03  d E =-.552704E-62
    E0 / atoms = -275.63525 / 34 = -8.10692 eV
polymorph S19, state S19, 34 atoms: 1 F= -.27562915E+03 E0= -.27562915E+03  d E =-.323092E-31
    E0 / atoms = -275.62915 / 34 = -8.10674 eV
polymorph S21, state S21, 34 atoms: 1 F= -.27561837E+03 E0= -.27561837E+03  d E =-.228130E-37
    E0 / atoms = -275.61837 / 34 = -8.10642 eV
polymorph S30, state S30, 34 atoms: 1 F= -.27561488E+03 E0= -.27561488E+03  d E =-.112188E-15
    E0 / atoms = -275.61488 / 34 = -8.10632 eV
polymorph S17, state S17, 34 atoms: 1 F= -.27560694E+03 E0= -.27560694E+03  d E =-.113522E-17
    E0 / atoms = -275.60694 / 34 = -8.10609 eV
polymorph F3, state F3-4, 34 atoms: 1 F= -.27560079E+03 E0= -.27560079E+03  d E =-.190895E-33
    E0 / atoms = -275.60079 / 34 = -8.10591 eV
polymorph F3, state F3-1, 34 atoms: 1 F= -.27553959E+03 E0= -.27553959E+03  d E =-.960188E-15
    E0 / atoms = -275.53959 / 34 = -8.10411 eV
polymorph F2, state F2-5, 34 atoms: 1 F= -.27551195E+03 E0= -.27551195E+03  d E =-.323478E-48
    E0 / atoms = -275.51195 / 34 = -8.10329 eV
polymorph F1, state F1-SQS, 34 atoms: 1 F= -.27549276E+03 E0= -.27549276E+03  d E =-.392799E-21
    E0 / atoms = -275.49276 / 34 = -8.10273 eV
polymorph S132, state S132, 34 atoms: 1 F= -.27530921E+03 E0= -.27530921E+03  d E =-.273320E-22
    E0 / atoms = -275.30921 / 34 = -8.09733 eV
polymorph S109, state S109, 34 atoms: 1 F= -.27530087E+03 E0= -.27530087E+03  d E =-.703186E-63
    E0 / atoms = -275.30087 / 34 = -8.09708 eV
polymorph S144, state S144, 34 atoms: 1 F= -.27505255E+03 E0= -.27505255E+03  d E =-.216201E-22
    E0 / atoms = -275.05255 / 34 = -8.08978 eV
polymorph S230, state S230, 34 atoms: 1 F= -.27485659E+03 E0= -.27485659E+03  d E =-.290166E-21
    E0 / atoms = -274.85659 / 34 = -8.08402 eV
polymorph S962, state S962, 17 atoms: 1 F= -.13706314E+03 E0= -.13706314E+03  d E =-.551026E-28
    E0 / atoms = -137.06314 / 17 = -8.06254 eV
polymorph S1192, state S1192, 17 atoms: 1 F= -.13704756E+03 E0= -.13704756E+03  d E =-.408452E-53
    E0 / atoms = -137.04756 / 17 = -8.06162 eV
polymorph S992, state S976, 17 atoms: 1 F= -.13703073E+03 E0= -.13703073E+03  d E =-.490236E-20
    E0 / atoms = -137.03073 / 17 = -8.06063 eV
polymorph S992, state S992, 17 atoms: 1 F= -.13702963E+03 E0= -.13702963E+03  d E =-.163571E-31
    E0 / atoms = -137.02963 / 17 = -8.06057 eV
polymorph S1352, state S1352, 17 atoms: 1 F= -.13701400E+03 E0= -.13701400E+03  d E =-.231843E-35
    E0 / atoms = -137.01400 / 17 = -8.05965 eV
polymorph S1182, state S1182, 17 atoms: 1 F= -.13700189E+03 E0= -.13700189E+03  d E =-.768286E-14
    E0 / atoms = -137.00189 / 17 = -8.05893 eV

VASP's OSZICAR for state F1-1:
       N       E                     dE             d eps       ncg     rms          rms(c)
DAV:   1    -0.275889831171E+03   -0.27589E+03   -0.32650E+00  4000   0.908E+00    0.397E+00
DAV:   2    -0.275873674225E+03    0.16157E-01   -0.26623E-01  5432   0.265E+00    0.314E+00
DAV:   3    -0.275864296397E+03    0.93778E-02   -0.97561E-02  5264   0.205E+00    0.565E-01
DAV:   4    -0.275863248884E+03    0.10475E-02   -0.31261E-02  5016   0.112E+00    0.591E-01
DAV:   5    -0.275863457966E+03   -0.20908E-03   -0.24119E-03  5376   0.229E-01    0.242E-01
DAV:   6    -0.275863518469E+03   -0.60503E-04   -0.58979E-04  5472   0.177E-01    0.179E-01
DAV:   7    -0.275863641055E+03   -0.12259E-03   -0.10692E-04  4192   0.548E-02    0.408E-02
DAV:   8    -0.275863615310E+03    0.25746E-04   -0.33689E-05  4096   0.351E-02    0.207E-02
DAV:   9    -0.275863612697E+03    0.26128E-05   -0.12003E-05  2768   0.165E-02
   1 F= -.27586361E+03 E0= -.27586361E+03  d E =-.974715E-93

VASP's OUTCAR for state F1-1, positions and forces, with the atoms in the order H H H H H H H H H H H H H H H H H H H H H H H H Al Al Al Al Al Al Cs Cs Hg Hg:
 POSITION                                       TOTAL-FORCE (eV/Angst)
 -----------------------------------------------------------------------------------
      2.92079      3.49537      1.47903        -0.000020      0.005507     -0.003424
      1.56498      6.39052      6.55981        -0.006645      0.008416      0.004295
      2.92139      1.89585      3.45392         0.000003     -0.009993      0.000956
      0.05183      8.74435      7.24798        -0.000335      0.011162     -0.014055
      1.17730      1.83597      1.75042        -0.015450      0.001667      0.012721
      4.66437      1.83760      1.75358         0.015669      0.001657      0.012589
      5.83270      3.96773      1.87685         0.000233      0.014086      0.013600
      1.77653      8.74424      8.98538         0.012348     -0.008728      0.005479
      4.12589      8.74529      8.98265        -0.012312     -0.008272      0.006344
      0.03136      2.65463      8.90578         0.000131     -0.016804     -0.015678
      2.92183      1.71513      0.06822         0.000060     -0.003242     -0.003542
      1.30752      7.09061      6.65370         0.004200     -0.007903     -0.007892
      5.83415      7.42843      1.47513         0.000004      0.003840     -0.003043
      4.57607      6.45699      6.32440        -0.004785     -0.001479     -0.000365
      1.75494      5.76432      1.72703         0.012667      0.001032      0.011747
      2.93241      4.66831      7.25840         0.000103      0.002799     -0.012422
      5.83312      5.83143      3.44342        -0.000725     -0.013862      0.008361
      4.09261      5.76405      1.72771        -0.012803      0.001016      0.011503
      2.92689      7.88878      1.86791         0.001203      0.012220      0.013566
      4.68376      4.80017      8.98412         0.011391     -0.003567      0.003054
      1.20657      4.80110      8.98675        -0.010802     -0.003217      0.002797
      2.95408      6.58324      8.86536        -0.000514     -0.017095     -0.020205
      0.01392      5.65581      0.04212        -0.000046      0.001319     -0.008986
      4.15225      7.07153      6.40206         0.003921     -0.000199      0.000550
      2.92097      1.76840      1.79910         0.000397     -0.015360      0.004015
      0.03968      8.78219      8.87988        -0.001223      0.026076     -0.005377
      0.00903      2.62090      0.75848        -0.000190      0.001830     -0.006107
      5.83435      5.70695      1.78129         0.000188     -0.017295      0.001539
      2.94483      4.85008      8.88716         0.000599      0.011905     -0.003996
      2.92540      6.54274      0.73050         0.000584      0.006737     -0.005759
      0.02634      0.79970      4.26883         0.000836      0.008774     -0.014217
      2.91231      4.79443      4.23284         0.000949      0.020641     -0.017260
      5.82283      3.81160      6.40606         0.000501     -0.062919      0.033483
      2.93497      1.91588      6.62394        -0.000137      0.049252     -0.004271
 -----------------------------------------------------------------------------------
    total drift:                               -0.003479     -0.003948      0.001627
